# A search under pressure: Li4MgN2O8

DFT here is VASP in r²SCAN+rVV10.

S15 at 5 GPa, as DFT relaxed it:
Pc; a 10.864, b 3.020, c 8.024, α 90.0, β 95.5, γ 90.0
Li 2a 0.324 0.497 0.237
Li 2a 0.684 0.005 0.035
Li 2a 0.460 0.998 0.005
Li 2a 0.007 0.248 0.135
Mg 2a 0.550 0.503 0.267
N 2a 0.839 0.814 0.340
N 2a 0.168 0.309 0.431
O 2a 0.927 0.759 0.256
O 2a 0.583 0.502 0.021
O 2a 0.077 0.740 0.012
O 2a 0.434 0.001 0.251
O 2a 0.266 0.521 0.995
O 2a 0.847 0.716 0.491
O 2a 0.163 0.191 0.282
O 2a 0.738 0.974 0.276
Li has 4 to 6 O at 1.86–2.22 Å; Mg has 4 O at 1.95–2.04 Å; N has 3 O at 1.24–1.27 Å.

VASP's OSZICAR for S15 at 5 GPa, and the stress from its OUTCAR, to which the script adds a correction for the finite basis (the Pulay stress):
       N       E                     dE             d eps       ncg     rms          rms(c)
DAV:   1    -0.212692590623E+03   -0.21269E+03   -0.41766E+00  5920   0.196E+01    0.274E+00
DAV:   2    -0.212620469111E+03    0.72122E-01   -0.44675E-01  6544   0.705E+00    0.179E+00
DAV:   3    -0.212585092212E+03    0.35377E-01   -0.50835E-02  6624   0.162E+00    0.821E-01
DAV:   4    -0.212569326714E+03    0.15765E-01   -0.22122E-02  6328   0.826E-01    0.192E-01
DAV:   5    -0.212568691350E+03    0.63536E-03   -0.42772E-03  6712   0.465E-01    0.136E-01
DAV:   6    -0.212568168153E+03    0.52320E-03   -0.80826E-04  6536   0.228E-01    0.402E-02
DAV:   7    -0.212568087313E+03    0.80839E-04   -0.29901E-04  6384   0.983E-02    0.275E-02
DAV:   8    -0.212568045537E+03    0.41776E-04   -0.52920E-05  5408   0.526E-02    0.105E-02
DAV:   9    -0.212568052061E+03   -0.65235E-05   -0.10274E-05  3720   0.364E-02
   1 F= -.21256805E+03 E0= -.21256805E+03  d E =-.121146E-27
  in kB      45.70163    45.53198    45.66962     0.00000     0.00000    -0.16249
  external pressure =       45.63 kB  Pullay stress =        0.00 kB

S11 at 5 GPa, as DFT relaxed it:
P-1; a 3.008, b 8.175, c 10.745, α 95.4, β 93.0, γ 90.2
Li 2i 0.282 0.387 0.683
Li 2i 0.716 0.080 0.325
Li 1c 0.000 0.500 0.000
Li 2i 0.239 0.884 0.461
Li 1d 0.500 0.000 0.000
Mg 2i 0.759 0.640 0.551
N 2i 0.944 0.793 0.163
N 2i 0.576 0.298 0.167
O 2i 0.510 0.375 0.074
O 2i 0.236 0.119 0.423
O 2i 0.234 0.150 0.740
O 2i 0.060 0.646 0.156
O 2i 0.003 0.878 0.076
O 2i 0.237 0.608 0.429
O 2i 0.297 0.628 0.728
O 2i 0.520 0.147 0.160
Li has 4 to 6 O at 1.84–2.25 Å; Mg has 4 O at 1.96–2.06 Å; N has 3 O at 1.24–1.26 Å.

VASP's OSZICAR for S11 at 5 GPa, and the stress from its OUTCAR, to which the script adds a correction for the finite basis (the Pulay stress):
       N       E                     dE             d eps       ncg     rms          rms(c)
DAV:   1    -0.212715626160E+03   -0.21272E+03   -0.43170E+00  7856   0.197E+01    0.275E+00
DAV:   2    -0.212630106866E+03    0.85519E-01   -0.44505E-01  8496   0.717E+00    0.178E+00
DAV:   3    -0.212592077272E+03    0.38030E-01   -0.58022E-02  8752   0.170E+00    0.831E-01
DAV:   4    -0.212576007726E+03    0.16070E-01   -0.24077E-02  8448   0.890E-01    0.190E-01
DAV:   5    -0.212575525967E+03    0.48176E-03   -0.45706E-03  8704   0.465E-01    0.136E-01
DAV:   6    -0.212575181121E+03    0.34485E-03   -0.74566E-04  8560   0.224E-01    0.402E-02
DAV:   7    -0.212575114789E+03    0.66332E-04   -0.25173E-04  8520   0.910E-02    0.270E-02
DAV:   8    -0.212575091708E+03    0.23081E-04   -0.40689E-05  6992   0.483E-02    0.108E-02
DAV:   9    -0.212575092654E+03   -0.94612E-06   -0.12898E-05  4936   0.375E-02
   1 F= -.21257509E+03 E0= -.21257509E+03  d E =-.345258E-50
  in kB      45.18424    45.72685    45.67043     0.02108    -0.29964    -0.04401
  external pressure =       45.53 kB  Pullay stress =        0.00 kB

S9 at 5 GPa, as DFT relaxed it:
P-1; a 3.000, b 8.167, c 10.870, α 95.9, β 96.7, γ 90.1
Li 2i 0.182 0.838 0.817
Li 2i 0.703 0.251 0.498
Li 2i 0.168 0.363 0.825
Li 2i 0.737 0.600 0.959
Mg 2i 0.725 0.128 0.954
N 2i 0.743 0.949 0.334
N 2i 0.091 0.455 0.335
O 2i 0.165 0.119 0.769
O 2i 0.632 0.097 0.341
O 2i 0.239 0.128 0.573
O 2i 0.276 0.122 0.075
O 2i 0.175 0.370 0.424
O 2i 0.129 0.604 0.765
O 2i 0.220 0.601 0.344
O 2i 0.286 0.641 0.072
Li has 3 to 6 O at 1.86–2.13 Å; Mg has 4 O at 1.94–2.03 Å; N has 3 O at 1.24–1.26 Å.

VASP's OSZICAR for S9 at 5 GPa, and the stress from its OUTCAR, to which the script adds a correction for the finite basis (the Pulay stress):
       N       E                     dE             d eps       ncg     rms          rms(c)
DAV:   1    -0.212690607149E+03   -0.21269E+03   -0.42816E+00  7768   0.196E+01    0.275E+00
DAV:   2    -0.212606484799E+03    0.84122E-01   -0.44392E-01  8456   0.718E+00    0.176E+00
DAV:   3    -0.212571043602E+03    0.35441E-01   -0.56572E-02  8816   0.177E+00    0.832E-01
DAV:   4    -0.212554431577E+03    0.16612E-01   -0.23573E-02  8152   0.847E-01    0.196E-01
DAV:   5    -0.212553662144E+03    0.76943E-03   -0.44935E-03  8736   0.443E-01    0.136E-01
DAV:   6    -0.212553209956E+03    0.45219E-03   -0.86808E-04  8536   0.229E-01    0.407E-02
DAV:   7    -0.212553139272E+03    0.70684E-04   -0.27481E-04  8520   0.104E-01    0.298E-02
DAV:   8    -0.212553108687E+03    0.30585E-04   -0.50177E-05  6856   0.509E-02    0.118E-02
DAV:   9    -0.212553110523E+03   -0.18359E-05   -0.12702E-05  5048   0.392E-02
   1 F= -.21255311E+03 E0= -.21255311E+03  d E =-.187593E-37
  in kB      45.95910    46.56129    46.53453    -0.01180     0.10144     0.06404
  external pressure =       46.35 kB  Pullay stress =        0.00 kB

LiNO3 at 5 GPa, as DFT relaxed it:
R-3c; a 4.547, b 4.547, c 14.250, α 90.0, β 90.0, γ 120.0
Li 6b 0.333 0.667 0.167
N 6a 0.000 0.000 0.250
O 18e 0.000 0.274 0.250
Li has 6 O at 2.05 Å; N has 3 O at 1.25 Å.

VASP's OSZICAR for LiNO3 at 5 GPa, and the stress from its OUTCAR, to which the script adds a correction for the finite basis (the Pulay stress):
       N       E                     dE             d eps       ncg     rms          rms(c)
DAV:   1    -0.714232108353E+02   -0.71423E+02   -0.14320E+00 10484   0.190E+01    0.147E+00
DAV:   2    -0.714194810460E+02    0.37298E-02   -0.52957E-02 14752   0.224E+00    0.856E-01
DAV:   3    -0.714204714073E+02   -0.99036E-03   -0.32968E-03 13356   0.612E-01    0.355E-01
DAV:   4    -0.714213041630E+02   -0.83276E-03   -0.39972E-04 14360   0.188E-01    0.315E-02
DAV:   5    -0.714212799734E+02    0.24190E-04   -0.23009E-05 14544   0.720E-02    0.147E-02
DAV:   6    -0.714212516629E+02    0.28311E-04   -0.32710E-06  9776   0.320E-02    0.647E-03
DAV:   7    -0.714212438337E+02    0.78292E-05   -0.18167E-06  8440   0.187E-02    0.131E-03
DAV:   8    -0.714212443023E+02   -0.46853E-06   -0.58240E-07  8240   0.975E-03
   1 F= -.71421244E+02 E0= -.71421244E+02  d E =-.178771E-47
  in kB      45.04178    45.04178    42.96045    -0.00000     0.00000    -0.00000
  external pressure =       44.35 kB  Pullay stress =        0.00 kB

MgO at 5 GPa, as DFT relaxed it:
Fm-3m; a 4.149, b 4.149, c 4.149, α 90.0, β 90.0, γ 90.0
Mg 4b 0.500 0.000 0.000
O 4a 0.000 0.000 0.000
Mg has 6 O at 2.07 Å.

VASP's OSZICAR for MgO at 5 GPa, and the stress from its OUTCAR, to which the script adds a correction for the finite basis (the Pulay stress):
       N       E                     dE             d eps       ncg     rms          rms(c)
DAV:   1    -0.158884764976E+02   -0.15888E+02   -0.30787E-01  3600   0.206E+00    0.309E-01
DAV:   2    -0.158863393015E+02    0.21372E-02   -0.11682E-02  4032   0.381E-01    0.164E-01
DAV:   3    -0.158863172022E+02    0.22099E-04   -0.32173E-04  3712   0.545E-02    0.953E-02
DAV:   4    -0.158863475457E+02   -0.30344E-04   -0.14709E-04  4112   0.861E-02    0.901E-03
DAV:   5    -0.158863506935E+02   -0.31478E-05   -0.74026E-06  3488   0.126E-02    0.588E-03
DAV:   6    -0.158863496976E+02    0.99588E-06   -0.27787E-06  4176   0.810E-03    0.379E-04
DAV:   7    -0.158863494898E+02    0.20782E-06   -0.29037E-08  2384   0.751E-04
   1 F= -.15886349E+02 E0= -.15886349E+02  d E =-.197170E-71
  in kB      48.46615    48.46615    48.46615    -0.00000    -0.00000     0.00000
  external pressure =       48.47 kB  Pullay stress =        0.00 kB

Li2O at 5 GPa, as DFT relaxed it:
Fm-3m; a 4.488, b 4.488, c 4.488, α 90.0, β 90.0, γ 90.0
Li 8c 0.250 0.750 0.750
O 4a 0.000 0.000 0.000
Li has 4 O at 1.94 Å.

VASP's OSZICAR for Li2O at 5 GPa, and the stress from its OUTCAR, to which the script adds a correction for the finite basis (the Pulay stress):
       N       E                     dE             d eps       ncg     rms          rms(c)
DAV:   1    -0.198947832722E+02   -0.19895E+02   -0.32536E-01  2272   0.265E+00    0.107E+00
DAV:   2    -0.198920514583E+02    0.27318E-02   -0.13611E-02  3424   0.527E-01    0.505E-01
DAV:   3    -0.198909960031E+02    0.10555E-02   -0.19581E-04  2368   0.108E-01    0.263E-01
DAV:   4    -0.198899059098E+02    0.10901E-02   -0.19186E-04  2816   0.937E-02    0.164E-02
DAV:   5    -0.198898866831E+02    0.19227E-04   -0.37772E-06  3024   0.166E-02    0.726E-03
DAV:   6    -0.198898769156E+02    0.97675E-05   -0.15348E-06  2800   0.107E-02    0.728E-04
DAV:   7    -0.198898864389E+02   -0.95233E-05   -0.23239E-08  2048   0.115E-03    0.762E-04
DAV:   8    -0.198898884889E+02   -0.20501E-05   -0.97944E-09  1664   0.697E-04    0.302E-04
DAV:   9    -0.198898889067E+02   -0.41778E-06   -0.40852E-09  1472   0.460E-04
   1 F= -.19889889E+02 E0= -.19889889E+02  d E =-.377605E-74
  in kB      48.60187    48.60187    48.60187    -0.00000    -0.00000     0.00000
  external pressure =       48.60 kB  Pullay stress =        0.00 kB
